# Thermal expansion and heat capacity: Na5Zn3CuSi3Se3Cl18, polymorph S5

The nominal charges in Na5Zn3CuSi3Se3Cl18 are Na +1, Zn +2, Cu +1, Si +4, Se -2 and Cl -1.

Thermal expansion and heat capacity of polymorph S5, from harmonic phonons in the learned potential
| At 300 K | Value | Error bar | The bar covers |
| --- | --- | --- | --- |
| Volume expansion, first order (10⁻⁶/K) | 123.4 | ±43.7 | supercell, mesh and strain; the two theories |
| Volume expansion, quasi-harmonic over volume (10⁻⁶/K) | 167.1 | ±43.8 | the two theories; the fit's range |
| Grüneisen parameter, αBV/Cv | 1.09 | ±0.39 | supercell, mesh and strain; the two theories |
| Cp (J/(K mol of atoms)) | 23.83 | ±0.60 | supercell, mesh and strain; the expansion's bar |
| Vibrational entropy (J/(K mol of atoms)) | 37.69 | ±0.01 | supercell, mesh and strain |
| Static bulk modulus (GPa) | 12.6 | ±0.1 | supercell, mesh and strain |
| Bulk modulus, quasi-harmonic over volume (GPa) | 8.9 | ±0.2 | the fit's range |
| Cp (J/(g K)) | 0.589 | ±0.015 | supercell, mesh and strain; the expansion's bar |
| Debye temperature of the hot limit, from the mean square frequency (K) | 435 | not calculated | nothing |

Linear expansion of S5 at 300 K, to first order (10⁻⁶/K)
| Run | Along a | Along b | Along c | Least principal value | Middle | Greatest |
| --- | --- | --- | --- | --- | --- | --- |
| Main | 11.3 | 90.6 | 33.2 | −13.3 | 34.7 | 102.0 |
| Repeated with other settings | 10.4 | 94.8 | 32.0 | −19.1 | 33.8 | 108.8 |

Against temperature
| T (K) | Volume expansion, first order (10⁻⁶/K) | Volume expansion, quasi-harmonic over volume (10⁻⁶/K) | Cp, first order (J/(g K)) | Bulk modulus, quasi-harmonic over volume (GPa) |
| --- | --- | --- | --- | --- |
| 100 | 104.3 | 114.6 | 0.401 | 11.3 |
| 200 | 119.4 | 144.0 | 0.535 | 10.1 |
| 300 | 123.4 | 167.1 | 0.589 | 8.9 |

Sources of the error bar on the first-order volume expansion of S5, added in quadrature
| Source | Arithmetic | Change (10⁻⁶/K) |
| --- | --- | --- |
| supercell, mesh and strain | 123.49 − 123.42 | 0.07 |
| the two theories | 167.09 − 123.42 | 43.67 |

Limits and warnings
No bar covers anharmonicity beyond the quasi-harmonic level or the functional's error.
In S5 45% of the rms force at 300 K isn't harmonic, so its values at that temperature and above are rough.
No separate long-range electric term is added to the phonons, so the splitting of longitudinal from transverse optical modes is missing at Γ and rough near it.
Values above room temperature assume that the phase survives.

Wall time and hardware
The relaxation and the phonons at rest, under strain and at each volume, with their tests, in the learned potential, for S5 (33 atoms in the cell): 96 s on one H100 and 20 CPU cores, both shared with up to five other calculations.
